# Thermal conductivity of the lattice: Li20Zr2Ti, polymorph S6

Li20Zr2Ti is treated as an alloy, with no charges.

Thermal conductivity of the lattice of polymorph S6, from three-phonon and isotope scattering in the learned potential (phono3py, relaxation times, with the terms between branches)
| T (K) | Mean over directions (W/(m K)) | Share from coherence between branches |
| --- | --- | --- |
| 100 | 6.51 | 6% |
| 200 | 4.16 | 16% |
| 300 | 3.19 | 23% |
| 600 | 2.01 | 36% |
| 900 | 1.54 | 44% |

At 300 K, in W/(m K)
| Mean | Error bar | Along a | Along b | Along c | Mean with 30 nm grains |
| --- | --- | --- | --- | --- | --- |
| 3.19 | ±0.19 | 4.01 | 4.01 | 1.53 | 2.88 |

Sources of the error bar of S6, added in quadrature
| Source | Arithmetic | Change (W/(m K)) |
| --- | --- | --- |
| Mesh, carried on to an endless one | (3.186 − 3.109)/(∛(432/121) − 1) | 0.146 |
| Range of the constants | 2.983 − 3.109 | −0.126 |

Diffusivity κ/C and effusivity √(κC) of S6, from the mean conductivity and the harmonic heat capacity
| T (K) | κ (W/(m K)) | C (MJ/(m³ K)) | Diffusivity (mm²/s) | Effusivity (W √s/(m² K)) |
| --- | --- | --- | --- | --- |
| 100 | 6.51 | 1.01 | 6.42 | 2570 |
| 300 | 3.19 | 1.84 | 1.73 | 2420 |
| 600 | 2.01 | 1.97 | 1.02 | 1990 |

The modes of S6 at 300 K, with medians weighted by the heat carried as particles
| Median frequency (THz) | Speed (km/s) | Lifetime (ps) | Mean free path (nm) |
| --- | --- | --- | --- |
| 5.1 | 3.06 | 0.83 | 2.8 |

Anharmonicity of S6
| T (K) | Width ÷ frequency, capped at 100%, mean by heat capacity | Heat capacity in overdamped modes | Anharmonic share of the rms force |
| --- | --- | --- | --- |
| 100 | 1.3% | 0.0% | 20% |
| 300 | 4.3% | 0.0% | 30% |
| 600 | 8.6% | 0.0% | 40% |

Limits and warnings
The bar is the mean's alone, and covers the mesh and the range of the third-order constants, but those constants weren't tested against DFT for S6. It doesn't cover the harmonic supercell's size, four-phonon scattering, the shift of frequencies with temperature or defects, which may matter more.
The formula for the coherence counts beating within one layer, chain or molecular unit as flow, even where no force joins that unit to the next. So it can overstate the conductivity across weak bonds, and with it the mean, which the bar doesn't cover.
This is the lattice's part alone. If it is a metal, as in the DFT that relaxed it, the electrons carry heat too and scatter the phonons, and both are left out.
In S6 40% of the rms force at 600 K isn't harmonic, so its values at that temperature and above are rough.
The values are for a perfect crystal, and assume that the phase survives at each temperature.

Wall time and hardware
The test of anharmonicity, the third-order constants and phono3py's three runs, in the learned potential, for S6 (23 atoms in the cell): 4,882 s on one H100 and 20 CPU cores, both shared with up to five other calculations.


The mesh misses the longest sound waves, which its part of the bar doesn't cover. In other structures that left the conductivity
  too low as a rule, most of all when cold.